# Phonons of S2 in DFT: ErAs3O9

Calculated with VASP (r²SCAN+rVV10) and phonopy.

## The displacements

| Run | Atom | Displacement (Å) | Energy above the undisplaced cell (meV) | Restoring force over displacement (eV/Å²) | Electronic steps |
| --- | --- | --- | --- | --- | --- |
| 1 | O 1 | 0.0173 0.0000 0.0101 | 2.12 | 9.844 | 12 |
| 2 | O 1 | −0.0086 0.0150 0.0101 | 4.24 | 22.252 | 12 |
| 3 | O 1 | −0.0086 −0.0150 0.0101 | 3.90 | 19.359 | 12 |
| 4 | O 10 | 0.0173 0.0000 0.0101 | 2.51 | 10.102 | 12 |
| 5 | O 10 | −0.0086 0.0150 0.0101 | 4.95 | 21.580 | 12 |
| 6 | O 10 | −0.0086 −0.0150 0.0101 | 4.77 | 22.564 | 12 |
| 7 | O 19 | 0.0173 0.0000 0.0101 | 2.28 | 9.454 | 12 |
| 8 | O 19 | −0.0086 0.0150 0.0101 | 5.20 | 22.412 | 12 |
| 9 | O 19 | −0.0086 −0.0150 0.0101 | 3.80 | 16.890 | 16 |
| 10 | As 55 | 0.0173 0.0000 0.0101 | 7.74 | 34.981 | 12 |
| 11 | As 55 | −0.0086 0.0150 0.0101 | 8.83 | 41.945 | 12 |
| 12 | As 55 | −0.0086 −0.0150 0.0101 | 7.58 | 37.632 | 12 |
| 13 | Er 73 | 0.0173 0.0000 0.0101 | 2.41 | 11.144 | 12 |
| 14 | O 1 | −0.0173 0.0000 −0.0101 | 2.26 | 9.856 | 12 |
| 15 | O 1 | 0.0086 −0.0150 −0.0101 | 4.98 | 21.553 | 14 |
| 16 | O 1 | 0.0086 0.0150 −0.0101 | 4.05 | 18.224 | 12 |
| 17 | O 10 | −0.0173 0.0000 −0.0101 | 1.99 | 10.140 | 12 |
| 18 | O 10 | 0.0086 −0.0150 −0.0101 | 4.32 | 22.522 | 12 |
| 19 | O 10 | 0.0086 0.0150 −0.0101 | 5.03 | 24.180 | 12 |
| 20 | O 19 | −0.0173 0.0000 −0.0101 | 1.93 | 9.308 | 15 |
| 21 | O 19 | 0.0086 −0.0150 −0.0101 | 4.33 | 23.112 | 12 |
| 22 | O 19 | 0.0086 0.0150 −0.0101 | 3.63 | 18.070 | 14 |
| 23 | As 55 | −0.0173 0.0000 −0.0101 | 6.90 | 36.032 | 12 |
| 24 | As 55 | 0.0086 −0.0150 −0.0101 | 8.28 | 41.472 | 12 |
| 25 | As 55 | 0.0086 0.0150 −0.0101 | 7.77 | 37.043 | 12 |
| 26 | Er 73 | −0.0173 0.0000 −0.0101 | 2.47 | 11.195 | 14 |

## The run that the report quotes

```
DAV:   6    -0.918439229520E+03   -0.40278E-03   -0.89339E-03  1224   0.124E+00    0.619E-02
DAV:   7    -0.918439541109E+03   -0.31159E-03   -0.30544E-03  1320   0.390E-01    0.381E-02
DAV:   8    -0.918439821100E+03   -0.27999E-03   -0.26510E-03  1320   0.248E-01    0.253E-02
DAV:   9    -0.918439852878E+03   -0.31778E-04   -0.38452E-04  1048   0.354E-01    0.916E-03
DAV:  10    -0.918439910508E+03   -0.57630E-04   -0.58283E-04  1320   0.747E-02    0.127E-02
DAV:  11    -0.918439926481E+03   -0.15973E-04   -0.14299E-04   872   0.449E-02    0.144E-02
DAV:  12    -0.918439927297E+03   -0.81609E-06   -0.53762E-06   704   0.489E-02
   1 F= -.91843993E+03 E0= -.91843993E+03  d E =-.462544E-30
```

```
  FREE ENERGIE OF THE ION-ELECTRON SYSTEM (eV)
  ---------------------------------------------------
  free  energy   TOTEN  =      -918.43992730 eV

  energy  without entropy=     -918.43992730  energy(sigma->0) =     -918.43992730
 POSITION                                       TOTAL-FORCE (eV/Angst)
 -----------------------------------------------------------------------------------
     -1.56234     -3.92091      6.28579        -0.063843     -0.017204     -0.029014
      2.61443      3.31348      6.28579        -0.010039      0.007336      0.018449
      2.61443      3.31348     11.15672        -0.001744      0.004399      0.017681
      1.56235     -3.92091      6.28579         0.023120     -0.020370     -0.000722
      1.56235     -3.92091     11.15672         0.018522     -0.000480      0.025373
     -2.61443      3.31348      6.28579         0.005861     -0.003774      0.012969
     -4.17677      0.60742     11.15672        -0.011270     -0.003328      0.010694
      4.17678      0.60742      6.28579         0.001384     -0.013408      0.025135
     -4.17677      0.60742      6.28579         0.016149     -0.026791      0.016593
     -6.75366     -0.92369      8.32800        -0.000644     -0.011743     -0.017328
      1.59988     -0.92369      3.45708        -0.005324     -0.011102     -0.021822
      1.59988     -0.92369      8.32800         0.021500      0.009668     -0.021540
     -1.59988     -0.92369      8.32800        -0.077668     -0.019629     -0.102336
      2.57689      6.31069      8.32800        -0.008970      0.007757     -0.017397
     -1.59988     -0.92369      3.45708        -0.008759      0.009788     -0.011206
     -0.00000      1.84739      3.45708         0.017883      0.006433     -0.020010
      0.00000      1.84739      8.32800         0.008520      0.003334     -0.020686
      4.17677     -5.38700      8.32800         0.022480     -0.000120     -0.016736
      1.51662     -5.69855      8.35405         0.006675     -0.021387     -0.026104
     -2.66015      1.53584      3.48312         0.004907     -0.007686     -0.020075
     -2.66015      1.53584      8.35405        -0.004224     -0.002543     -0.025600
      2.66016      1.53584      3.48312        -0.024087      0.008093     -0.035545
      2.66016      1.53584      8.35405        -0.004131      0.007897     -0.018683
     -5.69339      1.53584      8.35405        -0.004552      0.000070     -0.022375
      0.00000     -3.07168      8.35405        -0.066411      0.017877     -0.092331
      4.17678      4.16270      8.35405         0.009315      0.002450     -0.017453
      0.00000     -3.07168      3.48312         0.001476      0.004531     -0.026018
     -1.59988      0.92369     11.15570         0.005458      0.006470      0.016550
      6.75366      0.92369      6.28478         0.010495      0.014943      0.019929
     -1.59988      0.92369      6.28478        -0.005109     -0.002866      0.005931
     -2.57689     -6.31069      6.28478         0.006702      0.000174      0.014107
      1.59988      0.92369      6.28478         0.007328     -0.002515      0.016203
      1.59988      0.92369     11.15570         0.014961     -0.013703      0.018594
     -0.00000     -1.84739      6.28478        -0.120626     -0.020808      0.015396
      0.00000     -1.84739     11.15570        -0.009192     -0.000314      0.026509
     -4.17677      5.38700      6.28478        -0.013373     -0.001574      0.017649
     -2.66016     -1.53584      6.25873        -0.095102      0.005224     -0.086534
     -2.66016     -1.53584     11.12966         0.002918     -0.003001      0.020118
      5.69339     -1.53584      6.25873         0.013034     -0.002646      0.027060
     -4.17678     -4.16270      6.25873         0.010761      0.005937      0.020711
     -0.00000      3.07168      6.25873        -0.010765     -0.004344      0.017387
     -0.00000      3.07168     11.12966         0.004446     -0.007963      0.023515
      2.66015     -1.53584     11.12966         0.011958      0.009660      0.022022
     -1.51662      5.69855      6.25873        -0.000440      0.007042      0.017222
      2.66015     -1.53584      6.25873         0.009499      0.011181      0.015504
     -2.61443     -3.31348      8.32699        -0.059176     -0.014566     -0.034207
      1.56234      3.92091      8.32699         0.001324     -0.005432     -0.014329
     -2.61443     -3.31348      3.45606         0.002583     -0.001057     -0.004856
     -1.56235      3.92091      3.45606         0.001545      0.001699     -0.013025
     -1.56235      3.92091      8.32699        -0.007401      0.000279     -0.019679
      2.61443     -3.31348      8.32699         0.032328     -0.003388     -0.004387
     -4.17678     -0.60742      8.32699         0.004843     -0.003365     -0.031004
      4.17677     -0.60742      3.45606        -0.000100      0.005224     -0.017328
      4.17677     -0.60742      8.32699         0.017208     -0.000260     -0.004209
     -1.38846     -2.37495      7.29632         0.670436      0.003770      0.232685
      2.80559      4.85943      7.30639        -0.013012     -0.011444     -0.026617
     -1.37118     -2.37495      2.43546        -0.012590     -0.011891     -0.027078
     -1.37118      2.37495      2.43546        -0.025926      0.014838     -0.019641
     -1.37118      2.37495      7.30639         0.001740      0.026723     -0.007849
      2.80559     -4.85943      7.30639        -0.027300      0.038132     -0.020896
     -5.61119      0.00000      7.30639        -0.007499     -0.006223     -0.017336
      2.74236     -0.00000      2.43546         0.025492     -0.014139     -0.011174
      2.74236      0.00000      7.30639        -0.006099     -0.025963     -0.016306
     -2.74236      0.00000      7.30639        -0.004504      0.144561      0.122400
     -2.74236      0.00000     12.17732        -0.009096      0.019345      0.026422
      5.61119      0.00000      7.30639        -0.031496      0.010248      0.011247
     -2.80559     -4.85943      7.30639        -0.005955     -0.078069      0.038136
      1.37118      2.37495      7.30639         0.026443      0.004472      0.019537
      1.37118      2.37495     12.17732         0.001341      0.010116      0.013111
      1.37118     -2.37495     12.17732        -0.018062     -0.024172      0.011604
     -2.80559      4.85943      7.30639         0.002754     -0.019760      0.026603
      1.37118     -2.37495      7.30639        -0.218286     -0.046461      0.080573
      0.00000     -4.82293      4.89611         0.029221      0.006452      0.010207
      4.17678      2.41146      4.89611         0.005509      0.054567     -0.038886
     -4.17677      2.41146      4.89611        -0.004971      0.007205     -0.004024
     -4.17678     -2.41146      9.71667        -0.009545      0.004440      0.020446
     -0.00000      4.82293      9.71667        -0.007100      0.000553     -0.001214
      4.17677     -2.41146      9.71667        -0.063729     -0.017401     -0.070711
 -----------------------------------------------------------------------------------
    total drift:                                0.011329      0.005492      0.007229
```

## Frequencies at the wave vectors that the supercell holds, in THz

(0.333, −0.333, −0.333): 2.06 2.15 2.15 2.66 2.99 2.99 3.48 3.75 3.75 4.45 4.67 4.67 5.46 5.46 5.73 6.04 6.62 6.62 6.76 8.09 8.09 8.52 8.61 8.61 9.21 9.64 9.64 9.78 9.78 9.85 10.43 10.78 10.88 10.88 11.27 11.27 12.73 12.73 13.21 13.37 13.58 13.58 14.46 14.46 15.02 15.02 15.39 16.07 16.63 16.72 16.72 17.35 17.43 17.43 18.05 18.05 18.19 19.39 19.39 19.39 19.76 20.29 20.29 20.70 21.14 21.14 21.56 21.59 21.59 21.96 22.29 22.29 22.32 22.40 22.40 22.74 23.32 23.32

Further known sources of error: the phonons' missing dipole–dipole term.
